# A search for the full decomposition for S1: Zn3Ag2As2O9

Its self-consistent runs, the preliminary ones and those for corrections included. Energies and band edges depend on the cutoff and k-points, and different programs and functionals share no zero
| Program | Functional | Cutoff (eV) | Cell | Å³/atom | k-points | Energy (eV) | Pressure (GPa) | Largest force (eV/Å) |
| --- | --- | --- | --- | --- | --- | --- | --- | --- |
| VASP | r2scan+rvv10 (spin) | 500 | Ag6As2O8 | 14.515 | 4 | −199.39619 |  | 0.0797 |
| VASP | r2scan+rvv10 | 600 | Ag6As2O8 | 14.196 | 4 | −199.52522 | 0.134 | 0.0047 |
| VASP | r2scan+rvv10 | 600 | Ag6As2O8 | 14.210 | 6 | −199.52574 | 0.003 | 0.0017 |
| VASP | r2scan+rvv10 (spin) | 500 | Ag6As2O8 | 14.210 | 8 | −199.41858 |  | 0.0093 |
| VASP | r2scan+rvv10 | 500 | Ag6As2O8 | 14.210 | 8 | −199.41859 |  | 0.0124 |
| VASP | r2scan+rvv10 (spin) | 500 | Ag6As2O8 | 14.210 | 12 | −199.41859 |  | 0.0127 |
| VASP | r2scan+rvv10 (spin) | 500 | Ag12As4O16 | 14.210 | 6 | −398.84770 |  | 0.0114 |
| VASP | r2scan+rvv10 | 600 | Ag6As2O8 | 14.210 | 19 | −199.52920 | −0.017 | 0.0197 |
| VASP | r2scan+rvv10 (spin) | 500 | Zn14As4O24 | 10.657 | 6 | −382.31754 |  | 0.1381 |
| VASP | r2scan+rvv10 | 600 | Zn14As4O24 | 10.598 | 4 | −382.26861 | 0.035 | 0.0148 |
| VASP | r2scan+rvv10 | 600 | Zn14As4O24 | 10.598 | 15 | −382.29069 | −0.012 | 0.0135 |
| VASP | r2scan+rvv10 (spin) | 500 | Zn12As8O32 | 12.396 | 6 | −481.56793 |  | 0.1801 |
| VASP | r2scan+rvv10 | 600 | Zn12As8O32 | 12.153 | 4 | −481.65934 | 0.013 | 0.0164 |
| VASP | r2scan+rvv10 | 600 | Zn12As8O32 | 12.153 | 14 | −481.66841 | 0.003 | 0.0172 |
| VASP | r2scan+rvv10 (spin) | 500 | Zn48As32 | 20.322 | 3 | −881.33145 |  | 0.0959 |
| VASP | r2scan+rvv10 | 600 | Zn48As32 | 19.924 | 3 | −881.48989 | 0.048 | 0.0227 |
| VASP | r2scan+rvv10 | 600 | Zn48As32 | 19.924 | 9 | −881.47169 | 0.059 | 0.0245 |
| VASP | r2scan+rvv10 | 600 | Zn48As32 | 19.924 | 5 | −881.37259 | 0.012 | 0.0265 |
